# A search for the first reaction for S123: Na3LiGa2Cu3Ag3I12

Its self-consistent runs, the preliminary ones and those for corrections included. Energies and band edges depend on the cutoff and k-points, and different programs and functionals share no zero
| Program | Functional | Cutoff (eV) | Cell | Å³/atom | k-points | Energy (eV) | Pressure (GPa) | Largest force (eV/Å) |
| --- | --- | --- | --- | --- | --- | --- | --- | --- |
| VASP | r2scan+rvv10 (spin) | 500 | Li1I1 | 26.575 | 10 | −31.13830 |  | 0.0000 |
| VASP | r2scan+rvv10 | 600 | Li1I1 | 26.802 | 8 | −31.13117 | −0.007 | 0.0000 |
| VASP | r2scan+rvv10 | 600 | Li1I1 | 26.802 | 20 | −31.14551 | −0.154 | 0.0000 |
| VASP | r2scan+rvv10 (spin) | 500 | Na1I1 | 33.328 | 8 | −30.57455 |  | 0.0000 |
| VASP | r2scan+rvv10 | 600 | Na1I1 | 32.666 | 8 | −30.57721 | 0.014 | 0.0000 |
| VASP | r2scan+rvv10 | 600 | Na1I1 | 32.666 | 20 | −30.58270 | −0.016 | 0.0000 |
| VASP | r2scan+rvv10 (spin) | 500 | Ga1Ag1I4 | 40.594 | 6 | −129.92664 |  | 0.0459 |
| VASP | r2scan+rvv10 | 600 | Ga1Ag1I4 | 39.175 | 5 | −129.92891 | 0.012 | 0.0022 |
| VASP | r2scan+rvv10 | 600 | Ga1Ag1I4 | 39.175 | 21 | −129.97453 | −0.120 | 0.0319 |
| VASP | r2scan+rvv10 (spin) | 500 | Ag4I4 | 34.133 | 8 | −174.39023 |  | 0.0677 |
| VASP | r2scan+rvv10 | 600 | Ag4I4 | 32.146 | 4 | −174.52116 | 0.008 | 0.0123 |
| VASP | r2scan+rvv10 | 600 | Ag4I4 | 32.146 | 16 | −174.55678 | −0.097 | 0.0174 |
| VASP | r2scan+rvv10 (spin) | 500 | Li4Ga4I16 | 39.202 | 5 | −469.68054 |  | 0.0755 |
| VASP | r2scan+rvv10 | 600 | Li4Ga4I16 | 36.349 | 3 | −469.87730 | −0.015 | 0.0116 |
| VASP | r2scan+rvv10 | 600 | Li4Ga4I16 | 36.349 | 11 | −469.93276 | −0.057 | 0.0173 |
| VASP | r2scan+rvv10 (spin) | 500 | Na4Ga4I16 | 41.724 | 4 | −467.44807 |  | 0.1343 |
| VASP | r2scan+rvv10 | 600 | Na4Ga4I16 | 39.343 | 3 | −467.57863 | −0.002 | 0.0323 |
| VASP | r2scan+rvv10 | 600 | Na4Ga4I16 | 39.343 | 11 | −467.60038 | −0.026 | 0.0345 |
| VASP | r2scan+rvv10 (spin) | 500 | I6Na5Li1 | 32.044 | 8 | −183.97353 |  | 0.0233 |
| VASP | r2scan+rvv10 | 600 | I6Na5Li1 | 31.683 | 5 | −183.97356 | −0.005 | 0.0013 |
| VASP | r2scan+rvv10 | 600 | I6Na5Li1 | 31.683 | 24 | −183.99633 | −0.005 | 0.0014 |
| VASP | r2scan+rvv10 (spin) | 500 | Cu3Pt1 | 12.491 | 10 | −83.32617 |  | 0.0000 |
| VASP | r2scan+rvv10 | 600 | Cu3Pt1 | 12.293 | 14 | −83.39845 | −0.132 | 0.0000 |
| VASP | r2scan+rvv10 (spin) | 500 | Cu3Pt1 | 12.293 | 28 | −83.33548 |  | 0.0000 |
| VASP | r2scan+rvv10 | 500 | Cu3Pt1 | 12.293 | 28 | −83.33549 |  | 0.0000 |
| VASP | r2scan+rvv10 | 600 | Cu3Pt1 | 12.293 | 110 | −83.32452 | 0.769 | 0.0000 |
| VASP | r2scan+rvv10 (spin) | 500 | Ga2Cu10Pt4 | 12.816 | 10 | −336.20313 |  | 0.1105 |
| VASP | r2scan+rvv10 | 600 | Ga2Cu10Pt4 | 12.629 | 15 | −336.01941 | −0.004 | 0.0078 |
| VASP | r2scan+rvv10 (spin) | 500 | Ga2Cu10Pt4 | 12.629 | 36 | −336.29048 |  | 0.0136 |
| VASP | r2scan+rvv10 | 500 | Ga2Cu10Pt4 | 12.629 | 36 | −336.29048 |  | 0.0132 |
| VASP | r2scan+rvv10 | 600 | Ga2Cu10Pt4 | 12.629 | 54 | −336.25930 | −0.020 | 0.0222 |
| VASP | r2scan+rvv10 (spin) | 500 | Cu1Ga1Pt2 | 13.950 | 18 | −125.72175 |  | 0.0000 |
| VASP | r2scan+rvv10 | 600 | Cu1Ga1Pt2 | 13.773 | 21 | −125.67822 | 0.107 | 0.0000 |
| VASP | r2scan+rvv10 (spin) | 500 | Cu1Ga1Pt2 | 13.773 | 50 | −125.72724 |  | 0.0000 |
| VASP | r2scan+rvv10 | 500 | Cu1Ga1Pt2 | 13.773 | 50 | −125.72724 |  | 0.0000 |
| VASP | r2scan+rvv10 | 600 | Cu1Ga1Pt2 | 13.773 | 180 | −125.75050 | 0.085 | 0.0000 |
| VASP | r2scan+rvv10 (spin) | 500 | Li8Ag2I10 | 33.340 | 4 | −336.18604 |  | 0.0665 |
| VASP | r2scan+rvv10 | 600 | Li8Ag2I10 | 32.834 | 4 | −336.28969 | 0.005 | 0.0162 |
| VASP | r2scan+rvv10 | 600 | Li8Ag2I10 | 32.834 | 8 | −336.31805 | −0.052 | 0.0172 |
| VASP | r2scan+rvv10 (spin) | 500 | Na4Li1I5 | 31.919 | 4 | −153.39644 |  | 0.0387 |
| VASP | r2scan+rvv10 | 600 | Na4Li1I5 | 31.469 | 4 | −153.41171 | −0.003 | 0.0059 |
| VASP | r2scan+rvv10 | 600 | Na4Li1I5 | 31.469 | 14 | −153.42865 | −0.015 | 0.0060 |
